# A set of vacancies for F1-1: GdTc4Pt12

Its self-consistent runs, the preliminary ones and those for corrections included. Energies and band edges depend on the cutoff and k-points, and different programs and functionals share no zero
| Program | Functional | Cutoff (eV) | Cell | Å³/atom | k-points | Energy (eV) | Pressure (GPa) | Largest force (eV/Å) |
| --- | --- | --- | --- | --- | --- | --- | --- | --- |
| Our DFT code | r2scan+rvv10 (spin) | 500 | Gd2Tc8Pt24 | 15.417 | 9 | −362776.34244 | −0.462 | 0.0982 |
| Our DFT code | r2scan+rvv10 (spin) | 500 | Gd2Tc8Pt24 | 15.387 | 28 | −362776.27546 | −0.004 | 0.0095 |
| Our DFT code | r2scan+rvv10 (spin) | 500 | Gd2Tc8Pt24 | 15.387 | 56 | −362776.28229 | −0.003 | 0.0209 |
| Our DFT code | r2scan+rvv10 (spin) | 500 | Gd5Tc24Pt72 | 15.539 | 10 | −1078981.09412 | −2.622 | 0.0079 |
| Our DFT code | r2scan+rvv10 (spin) | 500 | Gd5Tc24Pt72 | 15.539 | 7 | −1078980.61675 | −2.372 | 0.0127 |
| Our DFT code | r2scan+rvv10 (spin) | 500 | Gd5Tc24Pt72 | 15.539 | 7 | −1078980.61462 | −2.406 | 0.0194 |
| Our DFT code | r2scan+rvv10 (spin) | 500 | Gd2Tc8Pt24 | 15.387 | 146 | −362776.28377 | 0.026 | 0.0234 |
| Our DFT code | r2scan+rvv10 (spin) | 500 | Gd2Tc8Pt24 | 15.387 | 56 | −362776.28229 |  |  |
| Our DFT code | r2scan+rvv10 (spin) | 500 | Gd2Tc8Pt24 | 15.387 | 17 | −362776.29623 | 0.012 | 0.0457 |
| Our DFT code | r2scan+rvv10 (spin) | 500 | Gd6Tc23Pt72 | 15.539 | 7 | −1082919.01351 | −0.716 | 0.0091 |
| Our DFT code | r2scan+rvv10 (spin) | 500 | Gd6Tc23Pt72 | 15.539 | 7 | −1082918.40044 | −0.796 | 0.0226 |
| Our DFT code | r2scan+rvv10 (spin) | 500 | Gd6Tc23Pt72 | 15.539 | 7 | −1082918.55031 | −0.829 | 0.0098 |
| Our DFT code | r2scan+rvv10 (spin) | 500 | Gd6Tc24Pt71 | 15.539 | 7 | −1075794.34671 | −0.993 | 0.0240 |
| Our DFT code | r2scan+rvv10 (spin) | 500 | Gd6Tc24Pt71 | 15.539 | 7 | −1075794.53767 | −0.712 | 0.0195 |
| Our DFT code | r2scan+rvv10 (spin) | 500 | Gd6Tc24Pt71 | 15.539 | 7 | −1075794.28379 | −0.781 | 0.0217 |
